# Tests for magnetic moments: Li2Pb3XeO9

The nominal charges in Li2Pb3XeO9 are Li +1, Pb +4, Xe +4 and O -2.

Our DFT code, spin-polarised r²SCAN, polymorph S47, seeded moments: parallel (some lines and columns)
Crystal: 60 atoms, lattice volume = 1096.312 Å³
Starting moments: Σ|m| = 10.14 μB on 12 of 60 sites
SCF iter   1: F=-186135.922521 eV  dr2=7.15e2  M=0.016 μB ∫|m|=0.878 μB
SCF iter   2: F=-185958.760609 eV  dr2=9.24e2  M=0.005 μB ∫|m|=1.028 μB
SCF iter  12: F=-186778.504446 eV  dr2=1.25e-1  M=12.000 μB ∫|m|=12.499 μB
SCF iter  23: F=-186778.574001 eV  dr2=1.09e-6  M=12.000 μB ∫|m|=12.492 μB
SCF converged after 23 iterations
Magnetization: 11.9999 μB (225.9999 up, 214.0001 down)
Absolute magnetization: 12.4880 μB (∫|ρ↑−ρ↓|, with the PAW one-centre terms)
E sigma→0 (E₀):  -186778.572541 eV

Our DFT code, spin-polarised r²SCAN, polymorph S667, seeded moments: parallel (some lines and columns)
Crystal: 30 atoms, lattice volume = 573.818 Å³
Starting moments: Σ|m| = 6.8 μB on 8 of 30 sites
SCF iter   1: F=-93205.263636 eV  dr2=2.16e2  M=4.000 μB ∫|m|=4.054 μB
SCF iter   2: F=-93361.686195 eV  dr2=3.89e1  M=6.990 μB ∫|m|=7.244 μB
SCF iter  12: F=-93388.798478 eV  dr2=1.73e-1  M=8.000 μB ∫|m|=8.312 μB
SCF iter  22: F=-93388.866748 eV  dr2=1.32e-6  M=8.000 μB ∫|m|=8.317 μB
SCF converged after 22 iterations
Magnetization: 8.0000 μB (114.0000 up, 106.0000 down)
Absolute magnetization: 8.3121 μB (∫|ρ↑−ρ↓|, with the PAW one-centre terms)
E sigma→0 (E₀):  -93388.866748 eV

Our DFT code, spin-polarised r²SCAN, polymorph S98, seeded moments: parallel (some lines and columns)
Crystal: 60 atoms, lattice volume = 1124.440 Å³
Starting moments: Σ|m| = 10.29 μB on 12 of 60 sites
SCF iter   1: F=-186108.188139 eV  dr2=7.42e2  M=0.032 μB ∫|m|=0.895 μB
SCF iter   2: F=-186744.829712 eV  dr2=5.51e1  M=10.500 μB ∫|m|=10.638 μB
SCF iter  12: F=-186778.292176 eV  dr2=3.96e-1  M=12.000 μB ∫|m|=12.467 μB
SCF iter  23: F=-186778.458055 eV  dr2=1.29e-6  M=12.000 μB ∫|m|=12.487 μB
SCF converged after 23 iterations
Magnetization: 12.0000 μB (226.0000 up, 214.0000 down)
Absolute magnetization: 12.4875 μB (∫|ρ↑−ρ↓|, with the PAW one-centre terms)
E sigma→0 (E₀):  -186778.458055 eV

Our DFT code, spin-polarised r²SCAN, polymorph S1, seeded moments: parallel (some lines and columns)
Crystal: 60 atoms, lattice volume = 1085.015 Å³
Starting moments: Σ|m| = 8.66 μB on 10 of 60 sites
SCF iter   1: F=-186352.234851 eV  dr2=4.95e2  M=0.032 μB ∫|m|=0.727 μB
SCF iter   2: F=-186211.908982 eV  dr2=6.32e2  M=0.010 μB ∫|m|=0.848 μB
SCF iter  10: F=-186778.133275 eV  dr2=9.10e-2  M=10.000 μB ∫|m|=10.390 μB
SCF iter  18: F=-186778.181745 eV  dr2=2.68e-6  M=10.000 μB ∫|m|=10.380 μB
SCF converged after 18 iterations
Magnetization: 10.0000 μB (225.0000 up, 215.0000 down)
Absolute magnetization: 10.3878 μB (∫|ρ↑−ρ↓|, with the PAW one-centre terms)
E sigma→0 (E₀):  -186778.181745 eV

Our DFT code, spin-polarised r²SCAN, polymorph S2, seeded moments: parallel (some lines and columns)
Crystal: 60 atoms, lattice volume = 1080.851 Å³
Starting moments: Σ|m| = 8.66 μB on 10 of 60 sites
SCF iter   1: F=-186362.714260 eV  dr2=4.84e2  M=0.059 μB ∫|m|=0.745 μB
SCF iter   2: F=-186751.154093 eV  dr2=4.65e1  M=8.502 μB ∫|m|=8.560 μB
SCF iter  11: F=-186778.065317 eV  dr2=2.53e-1  M=10.000 μB ∫|m|=10.363 μB
SCF iter  21: F=-186778.194500 eV  dr2=1.32e-6  M=10.000 μB ∫|m|=10.378 μB
SCF converged after 21 iterations
Magnetization: 10.0000 μB (225.0000 up, 215.0000 down)
Absolute magnetization: 10.3859 μB (∫|ρ↑−ρ↓|, with the PAW one-centre terms)
E sigma→0 (E₀):  -186778.194500 eV

Our DFT code, spin-polarised r²SCAN, polymorph S3, seeded moments: parallel (some lines and columns)
Crystal: 60 atoms, lattice volume = 1081.599 Å³
Starting moments: Σ|m| = 8.66 μB on 10 of 60 sites
SCF iter   1: F=-186348.953187 eV  dr2=4.98e2  M=0.037 μB ∫|m|=0.735 μB
SCF iter   2: F=-186747.990260 eV  dr2=4.99e1  M=8.500 μB ∫|m|=8.550 μB
SCF iter  11: F=-186777.980606 eV  dr2=2.75e-1  M=10.000 μB ∫|m|=10.361 μB
SCF iter  21: F=-186778.146408 eV  dr2=1.32e-6  M=10.000 μB ∫|m|=10.382 μB
SCF converged after 21 iterations
Magnetization: 10.0000 μB (225.0000 up, 215.0000 down)
Absolute magnetization: 10.3894 μB (∫|ρ↑−ρ↓|, with the PAW one-centre terms)
E sigma→0 (E₀):  -186778.146408 eV

Our DFT code, spin-polarised r²SCAN, polymorph S4, seeded moments: parallel (some lines and columns)
Crystal: 60 atoms, lattice volume = 1075.341 Å³
Starting moments: Σ|m| = 8.66 μB on 10 of 60 sites
SCF iter   1: F=-186362.017771 eV  dr2=4.85e2  M=0.060 μB ∫|m|=0.753 μB
SCF iter   2: F=-186748.903498 eV  dr2=4.89e1  M=8.500 μB ∫|m|=8.544 μB
SCF iter  11: F=-186777.983965 eV  dr2=3.22e-1  M=10.000 μB ∫|m|=10.360 μB
SCF iter  21: F=-186778.160105 eV  dr2=2.55e-6  M=10.000 μB ∫|m|=10.378 μB
SCF converged after 21 iterations
Magnetization: 10.0000 μB (225.0000 up, 215.0000 down)
Absolute magnetization: 10.3848 μB (∫|ρ↑−ρ↓|, with the PAW one-centre terms)
E sigma→0 (E₀):  -186778.160105 eV

Our DFT code, spin-polarised r²SCAN, polymorph S5, seeded moments: parallel (some lines and columns)
Crystal: 60 atoms, lattice volume = 1077.342 Å³
Starting moments: Σ|m| = 8.68 μB on 10 of 60 sites
SCF iter   1: F=-186360.211273 eV  dr2=4.87e2  M=0.037 μB ∫|m|=0.732 μB
SCF iter   2: F=-186748.025339 eV  dr2=4.99e1  M=8.500 μB ∫|m|=8.545 μB
SCF iter  11: F=-186778.095022 eV  dr2=1.42e-1  M=10.000 μB ∫|m|=10.363 μB
SCF iter  21: F=-186778.164002 eV  dr2=7.43e-7  M=10.000 μB ∫|m|=10.376 μB
SCF converged after 21 iterations
Magnetization: 10.0000 μB (225.0000 up, 215.0000 down)
Absolute magnetization: 10.3828 μB (∫|ρ↑−ρ↓|, with the PAW one-centre terms)
E sigma→0 (E₀):  -186778.164002 eV

Our DFT code, spin-polarised r²SCAN, polymorph S6, seeded moments: parallel (some lines and columns)
Crystal: 60 atoms, lattice volume = 1090.069 Å³
Starting moments: Σ|m| = 8.64 μB on 10 of 60 sites
SCF iter   1: F=-186322.073861 eV  dr2=5.25e2  M=0.045 μB ∫|m|=0.727 μB
SCF iter   2: F=-186747.955601 eV  dr2=4.98e1  M=8.500 μB ∫|m|=8.532 μB
SCF iter  11: F=-186777.895539 eV  dr2=4.44e-1  M=10.000 μB ∫|m|=10.371 μB
SCF iter  21: F=-186778.142551 eV  dr2=2.41e-6  M=10.000 μB ∫|m|=10.387 μB
SCF converged after 21 iterations
Magnetization: 10.0000 μB (225.0000 up, 215.0000 down)
Absolute magnetization: 10.3941 μB (∫|ρ↑−ρ↓|, with the PAW one-centre terms)
E sigma→0 (E₀):  -186778.142551 eV

Our DFT code, spin-polarised r²SCAN, polymorph S7, seeded moments: parallel (some lines and columns)
Crystal: 60 atoms, lattice volume = 1086.187 Å³
Starting moments: Σ|m| = 8.66 μB on 10 of 60 sites
SCF iter   1: F=-186366.561479 eV  dr2=4.81e2  M=0.069 μB ∫|m|=0.758 μB
SCF iter   2: F=-186752.248721 eV  dr2=4.52e1  M=8.507 μB ∫|m|=8.610 μB
SCF iter  12: F=-186777.996071 eV  dr2=3.61e-1  M=10.000 μB ∫|m|=10.368 μB
SCF iter  23: F=-186778.184184 eV  dr2=1.54e-6  M=10.000 μB ∫|m|=10.380 μB
SCF converged after 23 iterations
Magnetization: 10.0000 μB (225.0000 up, 215.0000 down)
Absolute magnetization: 10.3875 μB (∫|ρ↑−ρ↓|, with the PAW one-centre terms)
E sigma→0 (E₀):  -186778.184184 eV

Our DFT code, spin-polarised r²SCAN, polymorph S8, seeded moments: parallel (some lines and columns)
Crystal: 60 atoms, lattice volume = 1092.520 Å³
Starting moments: Σ|m| = 8.65 μB on 10 of 60 sites
SCF iter   1: F=-186321.187829 eV  dr2=5.26e2  M=0.048 μB ∫|m|=0.730 μB
SCF iter   2: F=-186748.915031 eV  dr2=4.88e1  M=8.500 μB ∫|m|=8.530 μB
SCF iter  12: F=-186778.057248 eV  dr2=2.12e-1  M=10.000 μB ∫|m|=10.368 μB
SCF iter  22: F=-186778.169130 eV  dr2=1.56e-6  M=10.000 μB ∫|m|=10.378 μB
SCF converged after 22 iterations
Magnetization: 10.0000 μB (225.0000 up, 215.0000 down)
Absolute magnetization: 10.3857 μB (∫|ρ↑−ρ↓|, with the PAW one-centre terms)
E sigma→0 (E₀):  -186778.169130 eV
